# A search under pressure: Tl4Bi3Sb13

DFT here is VASP in r²SCAN+rVV10.

P1 at 15 GPa, as DFT relaxed it:
P1; a 6.017, b 9.426, c 9.442, α 65.2, β 79.8, γ 79.7
Tl 0.242 0.241 0.814
Tl 0.069 0.947 0.507
Tl 0.452 0.552 0.104
Tl 0.688 0.347 0.900
Bi 0.586 0.937 0.014
Bi 0.142 0.872 0.872
Bi 0.531 0.451 0.497
Sb 0.748 0.256 0.291
Sb 0.368 0.625 0.717
Sb 0.961 0.037 0.142
Sb 0.837 0.167 0.703
Sb 0.245 0.747 0.289
Sb 0.964 0.593 0.586
Sb 0.052 0.463 0.006
Sb 0.516 0.041 0.593
Sb 0.743 0.740 0.811
Sb 0.606 0.848 0.403
Sb 0.360 0.170 0.180
Sb 0.140 0.314 0.418
Sb 0.878 0.626 0.224
Tl has 11 or 14 neighbours at 2.94–3.65 Å; Bi has 11 to 13 neighbours at 3.02–3.76 Å; Sb has 8 to 11 neighbours at 2.88–3.63 Å.

VASP's OSZICAR for P1 at 15 GPa, and the stress from its OUTCAR, to which the script adds a correction for the finite basis (the Pulay stress):
       N       E                     dE             d eps       ncg     rms          rms(c)
DAV:   1    -0.707292204665E+03   -0.70729E+03   -0.15398E+01 28810   0.139E+02    0.329E+00
DAV:   2    -0.706223829648E+03    0.10684E+01   -0.76022E+00 30440   0.579E+01    0.203E+00
DAV:   3    -0.706270653684E+03   -0.46824E-01   -0.18437E+00 32250   0.233E+01    0.110E+00
DAV:   4    -0.706297237584E+03   -0.26584E-01   -0.29587E-01 34300   0.128E+01    0.702E-01
DAV:   5    -0.706314082667E+03   -0.16845E-01   -0.14105E-01 35070   0.732E+00    0.402E-01
DAV:   6    -0.706318531096E+03   -0.44484E-02   -0.35019E-02 35920   0.393E+00    0.281E-01
DAV:   7    -0.706319106415E+03   -0.57532E-03   -0.53853E-03 36980   0.180E+00    0.173E-01
DAV:   8    -0.706319289972E+03   -0.18356E-03   -0.22454E-03 36810   0.951E-01    0.308E-02
DAV:   9    -0.706319372553E+03   -0.82581E-04   -0.77747E-04 35390   0.735E-01    0.418E-02
DAV:  10    -0.706319373760E+03   -0.12068E-05   -0.10505E-04 25970   0.207E-01    0.249E-02
DAV:  11    -0.706319380754E+03   -0.69937E-05   -0.80906E-06 14100   0.175E-01    0.113E-02
DAV:  12    -0.706319382667E+03   -0.19129E-05   -0.73838E-06 14130   0.671E-02
   1 F= -.70631938E+03 E0= -.70629718E+03  d E =-.443997E-01
  in kB     148.21553   148.25257   148.20067    -0.02155    -0.01528     0.01606
  external pressure =      148.22 kB  Pullay stress =        0.00 kB

P2 at 15 GPa, as DFT relaxed it:
P1; a 6.036, b 9.428, c 9.434, α 65.2, β 79.2, γ 79.4
Tl 0.838 0.110 0.138
Tl 0.741 0.201 0.755
Tl 0.532 0.899 0.448
Tl 0.361 0.603 0.149
Bi 0.418 0.977 0.071
Bi 0.429 0.525 0.523
Bi 0.847 0.584 0.662
Sb 0.244 0.693 0.786
Sb 0.652 0.274 0.375
Sb 0.034 0.904 0.942
Sb 0.170 0.299 0.849
Sb 0.793 0.691 0.235
Sb 0.033 0.396 0.451
Sb 0.980 0.000 0.540
Sb 0.903 0.489 0.053
Sb 0.528 0.399 0.944
Sb 0.251 0.233 0.241
Sb 0.329 0.111 0.658
Sb 0.652 0.826 0.816
Sb 0.102 0.810 0.360
Tl has 12 or 14 neighbours at 3.05–3.60 Å; Bi has 11 neighbours at 3.02–3.54 Å; Sb has 8 to 11 neighbours at 2.86–3.66 Å.

VASP's OSZICAR for P2 at 15 GPa, and the stress from its OUTCAR, to which the script adds a correction for the finite basis (the Pulay stress):
       N       E                     dE             d eps       ncg     rms          rms(c)
DAV:   1    -0.706678293350E+03   -0.70668E+03   -0.13904E+01 29410   0.937E+01    0.308E+00
DAV:   2    -0.706282275190E+03    0.39602E+00   -0.39275E+00 30330   0.464E+01    0.178E+00
DAV:   3    -0.706294592822E+03   -0.12318E-01   -0.10172E+00 32360   0.241E+01    0.928E-01
DAV:   4    -0.706325265843E+03   -0.30673E-01   -0.28242E-01 33310   0.108E+01    0.532E-01
DAV:   5    -0.706336866417E+03   -0.11601E-01   -0.89993E-02 35780   0.532E+00    0.390E-01
DAV:   6    -0.706339351552E+03   -0.24851E-02   -0.13366E-02 36750   0.223E+00    0.252E-01
DAV:   7    -0.706340040428E+03   -0.68888E-03   -0.36652E-03 37060   0.113E+00    0.676E-02
DAV:   8    -0.706340141467E+03   -0.10104E-03   -0.13310E-03 36040   0.868E-01    0.479E-02
DAV:   9    -0.706340152008E+03   -0.10541E-04   -0.22580E-04 28580   0.326E-01    0.302E-02
DAV:  10    -0.706340151109E+03    0.89974E-06   -0.49875E-05 22600   0.183E-01
   1 F= -.70634015E+03 E0= -.70632131E+03  d E =-.376783E-01
  in kB     148.43617   148.35220   148.38480     0.00614    -0.00719    -0.02074
  external pressure =      148.39 kB  Pullay stress =        0.00 kB

P3 at 15 GPa, as DFT relaxed it:
P1; a 6.027, b 9.403, c 9.431, α 65.3, β 79.6, γ 79.3
Tl 0.751 0.181 0.765
Tl 0.936 0.493 0.054
Tl 0.555 0.890 0.455
Tl 0.317 0.107 0.652
Bi 0.026 0.414 0.424
Bi 0.456 0.510 0.546
Bi 0.639 0.819 0.829
Sb 0.235 0.705 0.748
Sb 0.631 0.273 0.368
Sb 0.065 0.865 0.969
Sb 0.161 0.289 0.847
Sb 0.427 0.993 0.070
Sb 0.848 0.129 0.127
Sb 0.741 0.714 0.240
Sb 0.969 0.996 0.539
Sb 0.500 0.411 0.952
Sb 0.254 0.190 0.251
Sb 0.384 0.587 0.160
Sb 0.863 0.573 0.677
Sb 0.111 0.797 0.354
Tl has 9 or 14 neighbours at 2.93–3.66 Å; Bi has 11 or 14 neighbours at 3.02–3.71 Å; Sb has 8 to 11 neighbours at 2.93–3.67 Å.

VASP's OSZICAR for P3 at 15 GPa, and the stress from its OUTCAR, to which the script adds a correction for the finite basis (the Pulay stress):
       N       E                     dE             d eps       ncg     rms          rms(c)
DAV:   1    -0.706318748643E+03   -0.70632E+03   -0.11806E+01 29060   0.978E+01    0.287E+00
DAV:   2    -0.706086660099E+03    0.23209E+00   -0.40336E+00 32120   0.401E+01    0.166E+00
DAV:   3    -0.706103751666E+03   -0.17092E-01   -0.92781E-01 32270   0.175E+01    0.819E-01
DAV:   4    -0.706133734321E+03   -0.29983E-01   -0.24762E-01 32260   0.120E+01    0.511E-01
DAV:   5    -0.706142813066E+03   -0.90787E-02   -0.64130E-02 36860   0.581E+00    0.365E-01
DAV:   6    -0.706145772745E+03   -0.29597E-02   -0.16057E-02 35940   0.185E+00    0.229E-01
DAV:   7    -0.706146212208E+03   -0.43946E-03   -0.29468E-03 37430   0.178E+00    0.902E-02
DAV:   8    -0.706146302743E+03   -0.90535E-04   -0.12740E-03 35100   0.478E-01    0.340E-02
DAV:   9    -0.706146305403E+03   -0.26593E-05   -0.17503E-04 28950   0.242E-01    0.206E-02
DAV:  10    -0.706146304546E+03    0.85616E-06   -0.28380E-05 18740   0.145E-01
   1 F= -.70614630E+03 E0= -.70612503E+03  d E =-.425468E-01
  in kB     148.02186   147.84915   147.79502    -0.00851    -0.03558    -0.03245
  external pressure =      147.89 kB  Pullay stress =        0.00 kB

Sb at 15 GPa, as DFT relaxed it:
Pm-3m; a 2.909, b 2.909, c 2.909, α 90.0, β 90.0, γ 90.0
Sb 1a 0.000 0.000 0.000
Sb has 6 neighbours at 2.91 Å.

VASP's OSZICAR for Sb at 15 GPa, and the stress from its OUTCAR, to which the script adds a correction for the finite basis (the Pulay stress):
       N       E                     dE             d eps       ncg     rms          rms(c)
DAV:   1    -0.250806471895E+02   -0.25081E+02   -0.30258E-01  4272   0.718E+00    0.395E-01
DAV:   2    -0.250826112617E+02   -0.19641E-02   -0.41989E-03  5360   0.109E+00    0.286E-01
DAV:   3    -0.250839643636E+02   -0.13531E-02   -0.23449E-03  4592   0.734E-01    0.545E-02
DAV:   4    -0.250839751069E+02   -0.10743E-04   -0.95398E-05  4720   0.347E-01    0.195E-02
DAV:   5    -0.250839781007E+02   -0.29938E-05   -0.14644E-05  5456   0.478E-02    0.645E-03
DAV:   6    -0.250839770335E+02    0.10672E-05   -0.13113E-06  4544   0.763E-03    0.107E-03
DAV:   7    -0.250839773558E+02   -0.32227E-06   -0.49659E-08  3600   0.834E-03    0.470E-04
DAV:   8    -0.250839773058E+02    0.49976E-07   -0.40880E-09  3872   0.105E-03
   1 F= -.25083977E+02 E0= -.25083187E+02  d E =-.158142E-02
  in kB     147.57017   147.57017   147.57017     0.00000    -0.00000     0.00000
  external pressure =      147.57 kB  Pullay stress =        0.00 kB

TlBi at 15 GPa, as DFT relaxed it:
Pmma; a 5.230, b 3.235, c 5.880, α 90.0, β 90.0, γ 90.0
Tl 2e 0.750 0.000 0.153
Bi 2f 0.750 0.500 0.656
Tl has 12 neighbours at 3.18–3.37 Å; Bi has 12 neighbours at 3.19–3.37 Å.

VASP's OSZICAR for TlBi at 15 GPa, and the stress from its OUTCAR, to which the script adds a correction for the finite basis (the Pulay stress):
       N       E                     dE             d eps       ncg     rms          rms(c)
DAV:   1    -0.220009692555E+03   -0.22001E+03   -0.67031E-01 14488   0.114E+01    0.489E-01
DAV:   2    -0.220009157120E+03    0.53543E-03   -0.52000E-02 15176   0.320E+00    0.252E-01
DAV:   3    -0.220010241637E+03   -0.10845E-02   -0.53776E-03 14680   0.981E-01    0.114E-01
DAV:   4    -0.220010734567E+03   -0.49293E-03   -0.74250E-04 15168   0.262E-01    0.260E-02
DAV:   5    -0.220010775260E+03   -0.40692E-04   -0.75349E-05 14192   0.950E-02    0.102E-02
DAV:   6    -0.220010782204E+03   -0.69440E-05   -0.54159E-06 10664   0.249E-02    0.372E-03
DAV:   7    -0.220010785344E+03   -0.31399E-05   -0.83168E-07  6896   0.179E-02    0.114E-03
DAV:   8    -0.220010786208E+03   -0.86407E-06   -0.46833E-07  6816   0.101E-02
   1 F= -.22001079E+03 E0= -.22000890E+03  d E =-.376862E-02
  in kB     149.46082   139.84692   154.85199     0.00000     0.00000     0.00000
  external pressure =      148.05 kB  Pullay stress =        0.00 kB

Tl3Bi at 15 GPa, as DFT relaxed it:
I4/mmm; a 5.012, b 5.012, c 15.405, α 90.0, β 90.0, γ 90.0
Tl 4c 0.500 0.000 0.000
Tl 4d 0.000 0.500 0.750
Tl 4e 0.500 0.500 0.878
Bi 4e 0.500 0.500 0.629
Tl has 12 neighbours at 3.13–3.55 Å; Bi has 12 neighbours at 3.13–3.55 Å.

VASP's OSZICAR for Tl3Bi at 15 GPa, and the stress from its OUTCAR, to which the script adds a correction for the finite basis (the Pulay stress):
       N       E                     dE             d eps       ncg     rms          rms(c)
DAV:   1    -0.429725757040E+03   -0.42973E+03   -0.19192E+00 14504   0.191E+01    0.103E+00
DAV:   2    -0.429710346831E+03    0.15410E-01   -0.29128E-01 16816   0.616E+00    0.482E-01
DAV:   3    -0.429710946750E+03   -0.59992E-03   -0.20792E-02 16352   0.176E+00    0.236E-01
DAV:   4    -0.429712094335E+03   -0.11476E-02   -0.20542E-03 17576   0.395E-01    0.811E-02
DAV:   5    -0.429712285875E+03   -0.19154E-03   -0.40120E-04 16696   0.209E-01    0.179E-02
DAV:   6    -0.429712301644E+03   -0.15768E-04   -0.43397E-05 14808   0.774E-02    0.703E-03
DAV:   7    -0.429712306630E+03   -0.49863E-05   -0.24272E-06  7384   0.303E-02    0.413E-03
DAV:   8    -0.429712311855E+03   -0.52247E-05   -0.12938E-06  7192   0.161E-02    0.120E-03
DAV:   9    -0.429712312701E+03   -0.84672E-06   -0.74725E-07  6928   0.132E-02
   1 F= -.42971231E+03 E0= -.42970454E+03  d E =-.155548E-01
  in kB     149.35357   149.35357   147.40520     0.00000     0.00000     0.00000
  external pressure =      148.70 kB  Pullay stress =        0.00 kB
